# A search for the voltage window for S2: MnSnOF6

Its self-consistent runs, the preliminary ones and those for corrections included. Energies and band edges depend on the cutoff and k-points, and different programs and functionals share no zero
| Program | Functional | Cutoff (eV) | Cell | Å³/atom | k-points | Energy (eV) | Pressure (GPa) | Largest force (eV/Å) |
| --- | --- | --- | --- | --- | --- | --- | --- | --- |
| VASP | r2scan+rvv10 (spin) | 500 | O8 | 12.975 | 12 | −45.84282 |  | 0.6843 |
| VASP | r2scan+rvv10 (spin) | 600 | O8 | 16.454 | 12 | −46.56325 | 0.070 | 0.0352 |
| VASP | r2scan+rvv10 (spin) | 600 | O8 | 16.393 | 9 | −46.56359 | 0.007 | 0.0042 |
| VASP | r2scan+rvv10 | 500 | O8 | 16.393 | 9 | −40.87265 |  | 0.2181 |
| VASP | r2scan+rvv10 (spin) | 500 | O8 | 16.393 | 9 | −46.54343 |  | 0.1065 |
| VASP | r2scan+rvv10 (spin) | 500 | O8 | 16.393 | 9 | −46.54144 |  | 0.0978 |
| VASP | r2scan+rvv10 (spin) | 500 | O16 | 16.393 | 9 | −93.06972 |  | 0.0945 |
| VASP | r2scan+rvv10 (spin) | 500 | O16 | 16.393 | 10 | −93.08538 |  | 0.0902 |
| VASP | r2scan+rvv10 (spin) | 600 | O8 | 16.393 | 26 | −46.56325 | −0.108 | 0.0045 |
| VASP | r2scan+rvv10 (spin) | 500 | O8 | 12.975 | 24 | −45.84319 |  | 0.6848 |
| VASP | r2scan+rvv10 (spin) | 500 | O8 | 12.975 | 24 | −46.15198 |  | 0.6853 |
| VASP | r2scan+rvv10 (spin) | 500 | O16 | 12.975 | 22 | −92.15458 |  | 0.7489 |
| VASP | r2scan+rvv10 (spin) | 500 | Mn2F6 | 13.668 | 17 | −71.84267 |  | 0.0373 |
| VASP | r2scan+rvv10 (spin) | 600 | Mn2F6 | 12.474 | 24 | −71.87830 | 0.064 | 0.0153 |
| VASP | r2scan+rvv10 (spin) | 600 | Mn2F6 | 12.378 | 17 | −71.90094 | −0.024 | 0.0120 |
| VASP | r2scan+rvv10 (spin) | 600 | Mn2F6 | 12.378 | 68 | −71.89097 | 0.122 | 0.0817 |
| VASP | r2scan+rvv10 (spin) | 500 | Mn2F6 | 12.378 | 44 | −71.58267 |  | 1.0577 |
| VASP | r2scan+rvv10 (spin) | 500 | Mn2F6 | 12.378 | 44 | −71.88556 |  | 0.0838 |
| VASP | r2scan+rvv10 (spin) | 500 | Mn4F12 | 12.378 | 26 | −143.61749 |  | 0.4294 |
| VASP | r2scan+rvv10 (spin) | 500 | Mn4F12 | 12.378 | 26 | −143.23632 |  | 0.9009 |
| VASP | r2scan+rvv10 (spin) | 500 | Mn4F12 | 12.378 | 25 | −143.51245 |  | 0.4995 |
| VASP | r2scan+rvv10 (spin) | 500 | Mn2F6 | 12.378 | 46 | −71.87710 |  | 0.0594 |
| VASP | r2scan+rvv10 (spin) | 500 | Mn4F12 | 12.378 | 25 | −143.51785 |  | 0.5376 |
| VASP | r2scan+rvv10 (spin) | 500 | Mn2F6 | 12.378 | 46 | −71.87852 |  | 0.0607 |
| VASP | r2scan+rvv10 (spin) | 600 | Mn2F6 | 11.723 | 17 | −71.80480 | −0.010 | 0.0059 |
| VASP | r2scan+rvv10 (spin) | 600 | Mn2F6 | 12.378 | 150 | −71.89232 | 0.125 | 0.0358 |
| VASP | r2scan+rvv10 (spin) | 500 | Sn1F4 | 13.964 | 12 | −48.78320 |  | 0.0915 |
| VASP | r2scan+rvv10 | 600 | Sn1F4 | 12.741 | 12 | −48.84152 | 0.054 | 0.0198 |
| VASP | r2scan+rvv10 | 600 | Sn1F4 | 12.714 | 12 | −48.84157 | 0.004 | 0.0015 |
| VASP | r2scan+rvv10 | 600 | Sn1F4 | 12.714 | 38 | −48.84149 | −0.035 | 0.0012 |
| VASP | r2scan+rvv10 (spin) | 500 | Mn2O4 | 9.216 | 24 | −67.52365 |  | 0.0808 |
| VASP | r2scan+rvv10 (spin) | 600 | Mn2O4 | 9.145 | 24 | −67.55967 | 0.190 | 0.0027 |
| VASP | r2scan+rvv10 (spin) | 600 | Mn2O4 | 9.145 | 84 | −67.56318 | 0.190 | 0.0009 |
| VASP | r2scan+rvv10 | 500 | Mn2O4 | 9.145 | 36 | −64.30268 |  | 0.3755 |
| VASP | r2scan+rvv10 (spin) | 500 | Mn2O4 | 9.145 | 36 | −67.52875 |  | 0.0042 |
| VASP | r2scan+rvv10 (spin) | 500 | Mn2O4 | 9.145 | 36 | −67.63208 |  | 0.0850 |
| VASP | r2scan+rvv10 (spin) | 500 | Mn4O8 | 9.145 | 20 | −135.22481 |  | 0.2876 |
| VASP | r2scan+rvv10 (spin) | 500 | Mn2O4 | 9.145 | 40 | −67.52808 |  | 0.0040 |
| VASP | r2scan+rvv10 (spin) | 500 | Mn4O8 | 9.145 | 30 | −135.19733 |  | 0.1274 |
| VASP | r2scan+rvv10 (spin) | 500 | Mn2O4 | 9.145 | 39 | −67.52843 |  | 0.0042 |
| VASP | r2scan+rvv10 (spin) | 500 | Mn4O8 | 9.145 | 26 | −135.25944 |  | 0.0904 |
| VASP | r2scan+rvv10 (spin) | 500 | Mn4O8 | 9.145 | 36 | −135.24292 |  | 0.0985 |
| VASP | r2scan+rvv10 (spin) | 500 | Mn2O4 | 9.145 | 46 | −67.52791 |  | 0.0040 |
| VASP | r2scan+rvv10 (spin) | 600 | Mn4O8 | 9.107 | 8 | −135.30202 | 0.198 | 0.0148 |
| VASP | r2scan+rvv10 (spin) | 600 | Mn2O4 | 9.145 | 84 | −67.66625 | −1.633 | 0.0807 |
| VASP | r2scan+rvv10 (spin) | 500 | Li2Sn1F6 | 10.607 | 13 | −76.54792 |  | 0.0516 |
| VASP | r2scan+rvv10 | 600 | Li2Sn1F6 | 10.466 | 13 | −76.54619 | 0.006 | 0.0014 |
| VASP | r2scan+rvv10 | 600 | Li2Sn1F6 | 10.466 | 37 | −76.54630 | −0.256 | 0.0013 |
